# A search for the first reaction for S4: CuBPbBr7

Its self-consistent runs, the preliminary ones and those for corrections included. Energies and band edges depend on the program, functional, cutoff and k-points. VASP's pressures are less well converged than its energies
| Program | Functional | Cutoff (eV) | Cell | Å³/atom | k-points | Energy (eV) | Pressure (GPa) | Largest force (eV/Å) |
| --- | --- | --- | --- | --- | --- | --- | --- | --- |
| VASP | r2scan+rvv10 (spin) | 500 | B2Br6 | 32.005 | 6 | −97.48827 |  | 0.0225 |
| VASP | r2scan+rvv10 | 600 | B2Br6 | 29.882 | 6 | −97.52401 | 0.000 | 0.0007 |
| VASP | r2scan+rvv10 | 600 | B2Br6 | 29.882 | 15 | −97.52440 | 0.015 | 0.0006 |
| VASP | r2scan+rvv10 (spin) | 500 | Cu1Br2 | 26.132 | 21 | −37.89992 |  | 0.0207 |
| VASP | r2scan+rvv10 (spin) | 600 | Cu1Br2 | 25.217 | 21 | −37.93072 | −0.018 | 0.0063 |
| VASP | r2scan+rvv10 (spin) | 600 | Cu1Br2 | 25.121 | 21 | −37.93105 | 0.012 | 0.0013 |
| VASP | r2scan+rvv10 (spin) | 600 | Cu1Br2 | 25.121 | 117 | −37.93084 | 0.037 | 0.0017 |
| VASP | r2scan+rvv10 | 500 | Cu1Br2 | 25.121 | 36 | −37.80992 |  | 0.0083 |
| VASP | r2scan+rvv10 (spin) | 500 | Cu1Br2 | 25.121 | 36 | −37.93491 |  | 0.0014 |
| VASP | r2scan+rvv10 (spin) | 500 | Cu2Br4 | 25.121 | 34 | −75.84621 |  | 0.0132 |
| VASP | r2scan+rvv10 (spin) | 500 | Cu1Br2 | 25.121 | 41 | −37.93496 |  | 0.0012 |
| VASP | r2scan+rvv10 (spin) | 500 | Cu2Br4 | 25.121 | 21 | −75.87162 |  | 0.0099 |
| VASP | r2scan+rvv10 (spin) | 500 | Cu2Br4 | 25.121 | 28 | −75.88803 |  | 0.0115 |
| VASP | r2scan+rvv10 (spin) | 500 | Cu1Br2 | 25.121 | 50 | −37.93508 |  | 0.0010 |
| VASP | r2scan+rvv10 (spin) | 500 | Cu2Br4 | 25.121 | 37 | −75.85666 |  | 0.0205 |
| VASP | r2scan+rvv10 (spin) | 500 | Cu1Br2 | 25.121 | 46 | −37.93512 |  | 0.0007 |
| VASP | r2scan+rvv10 (spin) | 600 | Cu2Br4 | 25.121 | 50 | −75.88122 | −0.039 | 0.0109 |
| VASP | r2scan+rvv10 (spin) | 500 | Cu1Br2 | 26.132 | 57 | −37.90015 |  | 0.0210 |
| VASP | r2scan+rvv10 (spin) | 500 | Cu2Br4 | 26.132 | 34 | −75.85753 |  | 0.0291 |
| VASP | r2scan+rvv10 (spin) | 500 | Cu1Br2 | 26.132 | 60 | −37.90014 |  | 0.0207 |
| VASP | r2scan+rvv10 (spin) | 600 | Cu2Br4 | 24.938 | 13 | −75.88659 | −0.019 | 0.0042 |
| VASP | r2scan+rvv10 (spin) | 600 | Cu2Br4 | 24.889 | 17 | −75.88864 | 0.011 | 0.0015 |
| VASP | r2scan+rvv10 (spin) | 600 | Cu2Br4 | 24.889 | 43 | −75.88855 | 0.021 | 0.0007 |
| VASP | r2scan+rvv10 (spin) | 500 | Pb4Br8 | 31.817 | 8 | −339.42451 |  | 0.0451 |
| VASP | r2scan+rvv10 | 600 | Pb4Br8 | 30.312 | 6 | −339.47095 | 0.033 | 0.0109 |
| VASP | r2scan+rvv10 | 600 | Pb4Br8 | 30.312 | 18 | −339.50761 | −0.004 | 0.0193 |
| VASP | r2scan+rvv10 (spin) | 500 | Ba4F10 | 16.908 | 8 | −188.24522 |  | 0.0803 |
| VASP | r2scan+rvv10 (spin) | 600 | Ba4F10 | 16.628 | 12 | −188.27629 | −0.018 | 0.0041 |
| VASP | r2scan+rvv10 | 500 | Ba4F10 | 16.628 | 17 | −187.78075 |  | 0.1498 |
| VASP | r2scan+rvv10 (spin) | 500 | Ba4F10 | 16.628 | 17 | −188.26389 |  | 0.0236 |
| VASP | r2scan+rvv10 (spin) | 500 | Ba4F10 | 16.628 | 17 | −187.78080 |  | 0.1493 |
| VASP | r2scan+rvv10 (spin) | 500 | Ba4F10 | 16.628 | 17 | −188.25909 |  | 0.0330 |
| VASP | r2scan+rvv10 (spin) | 500 | Ba4F10 | 16.628 | 17 | −188.25836 |  | 0.0349 |
| VASP | r2scan+rvv10 (spin) | 500 | Ba4F10 | 16.628 | 17 | −188.26387 |  | 0.0210 |
| VASP | r2scan+rvv10 (spin) | 500 | Ba8F20 | 16.628 | 12 | −376.52258 |  | 0.0342 |
| VASP | r2scan+rvv10 (spin) | 600 | Ba4F10 | 16.628 | 42 | −188.26683 | −0.031 | 0.0602 |
| VASP | r2scan+rvv10 (spin) | 500 | Ba1F2 | 19.762 | 10 | −45.63153 |  | 0.0000 |
| VASP | r2scan+rvv10 | 600 | Ba1F2 | 19.520 | 8 | −45.62520 | 0.014 | 0.0000 |
| VASP | r2scan+rvv10 | 600 | Ba1F2 | 19.520 | 20 | −45.62528 | −0.003 | 0.0000 |
| VASP | r2scan+rvv10 (spin) | 500 | Ba4F8 | 17.914 | 10 | −182.44329 |  | 0.0223 |
| VASP | r2scan+rvv10 | 600 | Ba4F8 | 17.558 | 8 | −182.44201 | 0.010 | 0.0231 |
| VASP | r2scan+rvv10 | 600 | Ba4F8 | 17.558 | 28 | −182.44258 | −0.004 | 0.0231 |
| VASP | r2scan+rvv10 (spin) | 500 | Ba2F4 | 17.015 | 10 | −90.81487 |  | 0.0000 |
| VASP | r2scan+rvv10 | 600 | Ba2F4 | 16.470 | 8 | −90.82953 | 0.026 | 0.0000 |
| VASP | r2scan+rvv10 | 600 | Ba2F4 | 16.470 | 24 | −90.82941 | −0.006 | 0.0000 |
| VASP | r2scan+rvv10 (spin) | 500 | Ba4Br8 | 34.482 | 6 | −244.60674 |  | 0.0300 |
| VASP | r2scan+rvv10 | 600 | Ba4Br8 | 33.643 | 6 | −244.63729 | 0.013 | 0.0059 |
| VASP | r2scan+rvv10 | 600 | Ba4Br8 | 33.643 | 16 | −244.64337 | 0.022 | 0.0074 |
| VASP | r2scan+rvv10 (spin) | 500 | Ba1B2F8 | 12.612 | 13 | −103.16457 |  | 0.1333 |
| VASP | r2scan+rvv10 | 600 | Ba1B2F8 | 12.256 | 10 | −103.16619 | 0.109 | 0.0250 |
| VASP | r2scan+rvv10 | 600 | Ba1B2F8 | 12.256 | 46 | −103.16602 | 0.113 | 0.0251 |
| VASP | r2scan+rvv10 (spin) | 500 | Ba4Cu2Br12 | 32.291 | 6 | −320.20624 |  | 0.0477 |
| VASP | r2scan+rvv10 (spin) | 600 | Ba4Cu2Br12 | 31.492 | 6 | −320.24756 | 0.011 | 0.0088 |
| VASP | r2scan+rvv10 (spin) | 600 | Ba4Cu2Br12 | 31.492 | 22 | −320.24806 | 0.023 | 0.0086 |
| VASP | r2scan+rvv10 | 500 | Ba4Cu2Br12 | 31.492 | 10 | −319.71128 |  | 0.0424 |
| VASP | r2scan+rvv10 (spin) | 500 | Ba4Cu2Br12 | 31.492 | 10 | −320.23937 |  | 0.0088 |
| VASP | r2scan+rvv10 (spin) | 500 | Ba4Cu2Br12 | 31.492 | 10 | −320.23701 |  | 0.0116 |
| VASP | r2scan+rvv10 (spin) | 500 | Ba8Cu4Br24 | 31.492 | 6 | −640.48553 |  | 0.0102 |
| VASP | r2scan+rvv10 (spin) | 600 | Ba4Cu2Br12 | 31.492 | 17 | −320.24802 | 0.024 | 0.0086 |
